# Phonons of KNaSiF6 in DFT: K3Na7Li8Si6O3F36

Calculated with VASP (r²SCAN+rVV10) and phonopy.

## The displacements

| Run | Atom | Displacement (Å) | Energy above the undisplaced cell (meV) | Restoring force over displacement (eV/Å²) | Electronic steps |
| --- | --- | --- | --- | --- | --- |
| 1 | F 1 | −0.0101 0.0000 0.0173 | 1.64 | 7.371 | 10 |
| 2 | F 1 | 0.0200 0.0000 0.0002 | 2.62 | 14.242 | 10 |
| 3 | F 1 | 0.0098 0.0174 0.0001 | 2.84 | 14.894 | 11 |
| 4 | F 3 | −0.0101 0.0000 0.0173 | 1.15 | 5.588 | 11 |
| 5 | F 3 | 0.0200 0.0000 0.0002 | 3.36 | 15.462 | 10 |
| 6 | F 3 | 0.0098 0.0174 0.0001 | 3.63 | 17.572 | 10 |
| 7 | F 5 | −0.0101 0.0000 0.0173 | 1.63 | 8.459 | 10 |
| 8 | F 5 | 0.0200 0.0000 0.0002 | 1.18 | 6.093 | 10 |
| 9 | F 5 | 0.0098 0.0174 0.0001 | 2.67 | 12.613 | 11 |
| 10 | F 7 | −0.0101 0.0000 0.0173 | 3.70 | 18.118 | 10 |
| 11 | F 7 | 0.0200 0.0000 0.0002 | 2.77 | 13.056 | 11 |
| 12 | F 7 | 0.0098 0.0174 0.0001 | 2.70 | 13.732 | 11 |
| 13 | F 13 | −0.0101 0.0000 0.0173 | 1.86 | 9.865 | 10 |
| 14 | F 13 | 0.0200 0.0000 0.0002 | 1.45 | 6.964 | 10 |
| 15 | F 13 | 0.0098 0.0174 0.0001 | 2.57 | 11.590 | 11 |
| 16 | F 21 | −0.0101 0.0000 0.0173 | 3.53 | 17.002 | 10 |
| 17 | F 21 | 0.0200 0.0000 0.0002 | 2.58 | 12.617 | 12 |
| 18 | F 21 | 0.0098 0.0174 0.0001 | 2.84 | 14.009 | 11 |
| 19 | Na 49 | −0.0101 0.0000 0.0173 | 0.76 | 2.972 | 10 |
| 20 | Na 49 | 0.0200 0.0000 0.0002 | 0.62 | 3.206 | 10 |
| 21 | Na 49 | 0.0098 0.0174 0.0001 | 0.66 | 2.555 | 10 |
| 22 | Si 57 | −0.0101 0.0000 0.0173 | 8.39 | 41.255 | 10 |
| 23 | Si 57 | 0.0200 0.0000 0.0002 | 8.41 | 42.137 | 10 |
| 24 | Si 57 | 0.0098 0.0174 0.0001 | 7.98 | 39.644 | 10 |
| 25 | K 65 | −0.0101 0.0000 0.0173 | 0.56 | 2.622 | 10 |
| 26 | K 65 | 0.0200 0.0000 0.0002 | 0.54 | 2.813 | 10 |
| 27 | K 65 | 0.0098 0.0174 0.0001 | 0.74 | 4.215 | 11 |
| 28 | F 1 | 0.0101 0.0000 −0.0173 | 1.43 | 7.523 | 11 |
| 29 | F 1 | −0.0200 0.0000 −0.0002 | 3.36 | 15.175 | 10 |
| 30 | F 1 | −0.0098 −0.0174 −0.0001 | 3.45 | 16.090 | 12 |
| 31 | F 3 | 0.0101 0.0000 −0.0173 | 1.18 | 5.572 | 10 |
| 32 | F 3 | −0.0200 0.0000 −0.0002 | 2.72 | 14.418 | 11 |
| 33 | F 3 | −0.0098 −0.0174 −0.0001 | 3.26 | 16.348 | 10 |
| 34 | F 5 | 0.0101 0.0000 −0.0173 | 1.89 | 8.666 | 11 |
| 35 | F 5 | −0.0200 0.0000 −0.0002 | 1.35 | 6.034 | 10 |
| 36 | F 5 | −0.0098 −0.0174 −0.0001 | 2.39 | 12.198 | 10 |
| 37 | F 7 | 0.0101 0.0000 −0.0173 | 3.95 | 19.651 | 10 |
| 38 | F 7 | −0.0200 0.0000 −0.0002 | 2.44 | 12.463 | 10 |
| 39 | F 7 | −0.0098 −0.0174 −0.0001 | 2.73 | 12.919 | 10 |
| 40 | F 13 | 0.0101 0.0000 −0.0173 | 2.24 | 10.107 | 11 |
| 41 | F 13 | −0.0200 0.0000 −0.0002 | 1.42 | 6.880 | 12 |
| 42 | F 13 | −0.0098 −0.0174 −0.0001 | 2.09 | 11.186 | 10 |
| 43 | F 21 | 0.0101 0.0000 −0.0173 | 3.68 | 18.564 | 10 |
| 44 | F 21 | −0.0200 0.0000 −0.0002 | 2.46 | 12.046 | 10 |
| 45 | F 21 | −0.0098 −0.0174 −0.0001 | 2.75 | 13.392 | 10 |
| 46 | Na 49 | 0.0101 0.0000 −0.0173 | 0.68 | 3.577 | 10 |
| 47 | Na 49 | −0.0200 0.0000 −0.0002 | 0.84 | 3.785 | 11 |
| 48 | Na 49 | −0.0098 −0.0174 −0.0001 | 0.67 | 4.002 | 10 |
| 49 | Si 57 | 0.0101 0.0000 −0.0173 | 8.25 | 41.448 | 10 |
| 50 | Si 57 | −0.0200 0.0000 −0.0002 | 8.58 | 42.277 | 11 |
| 51 | Si 57 | −0.0098 −0.0174 −0.0001 | 8.00 | 39.728 | 10 |
| 52 | K 65 | 0.0101 0.0000 −0.0173 | 0.59 | 2.637 | 10 |
| 53 | K 65 | −0.0200 0.0000 −0.0002 | 0.68 | 2.770 | 10 |
| 54 | K 65 | −0.0098 −0.0174 −0.0001 | 1.05 | 4.193 | 10 |

## The run that the report quotes

```
DAV:   5    -0.541161581424E+03    0.48549E-02   -0.10957E-02  1000   0.374E-01    0.206E-01
DAV:   6    -0.541161360680E+03    0.22074E-03   -0.20658E-03  1064   0.178E-01    0.210E-01
DAV:   7    -0.541161250544E+03    0.11014E-03   -0.22134E-04  1064   0.665E-02    0.652E-02
DAV:   8    -0.541161141813E+03    0.10873E-03   -0.13769E-04   936   0.541E-02    0.865E-03
DAV:   9    -0.541161133598E+03    0.82150E-05   -0.13849E-05   712   0.166E-02    0.589E-03
DAV:  10    -0.541161131327E+03    0.22714E-05   -0.17733E-06   472   0.740E-03    0.534E-03
DAV:  11    -0.541161129980E+03    0.13469E-05   -0.87438E-07   448   0.505E-03
   1 F= -.54116113E+03 E0= -.54116113E+03  d E =-.292322E-21
```

```
  FREE ENERGIE OF THE ION-ELECTRON SYSTEM (eV)
  ---------------------------------------------------
  free  energy   TOTEN  =      -541.16112998 eV

  energy  without entropy=     -541.16112998  energy(sigma->0) =     -541.16112998
 POSITION                                       TOTAL-FORCE (eV/Angst)
 -----------------------------------------------------------------------------------
      7.87324      0.14110      2.92807         0.027748      0.004080      0.004372
      2.52074      0.14110      2.86605        -0.149759     -0.056757     -0.045723
     10.66347      7.97701      1.53163         0.005170      0.001833     -0.005416
      5.31098      7.97701      1.46961        -0.207342     -0.083649     -0.078483
      6.82931      7.50826      3.26754        -0.074412      0.017755     -0.011754
     12.18181      7.50826      3.32956         0.010961     -0.006383      0.009763
      5.49286      4.70784      7.85793        -0.004371      0.007500     -0.003731
      0.14036      4.70784      7.79590        -0.007868      0.007915     -0.000914
      5.38307      1.52244      7.89482         0.009531     -0.002492      0.009410
      0.03057      1.52244      7.83279         0.011439     -0.000065      0.003863
      5.49833      0.04188      3.23774         0.007808     -0.008827     -0.003351
      0.14583      0.04188      3.17571        -0.168369      0.055033      0.082318
      9.69005      8.91019      8.33053        -0.000404     -0.018021      0.021049
      4.33755      8.91019      8.26851         0.000503     -0.007195     -0.000994
     10.54821      9.45757      6.18872         0.005854      0.008853      0.008071
      5.19571      9.45757      6.12669         0.007521      0.006321     -0.006393
     -1.48777      1.99119      6.03487        -0.002365      0.005941     -0.012255
      3.86473      1.99119      6.09689        -0.002626      0.006084     -0.006087
      9.22271      2.75854      1.53872        -0.001585     -0.013897     -0.010210
      3.87021      2.75854      1.47670        -0.000802      0.003120     -0.008841
      8.35902      3.40577      3.73023         0.000085     -0.003372     -0.003204
      3.00652      3.40577      3.66821         0.000408      0.005284     -0.003338
      7.86776      4.60863      7.54826         0.013778     -0.003410      0.005482
      2.51526      4.60863      7.48624         0.011452     -0.003919      0.002665
      6.82384      6.74091      7.88773         0.004663      0.006586      0.010356
      1.47134      6.74091      7.82570        -0.000879      0.003656      0.006529
      5.38855      3.22729      3.27463         0.011191      0.004680      0.006030
      0.03605      3.22729      3.21260         0.010779     -0.004203      0.006149
      8.17331      9.35836      6.49838        -0.010282     -0.002168      0.002696
      2.82081      9.35836      6.43636        -0.011970     -0.003748     -0.008745
      6.35102      4.16047      5.71611         0.003150     -0.012032     -0.008240
      0.99852      4.16047      5.65408         0.003321     -0.011537     -0.008297
     10.55369      4.79161      1.56852         0.006855     -0.011705      0.003536
      5.20119      4.79161      1.50650         0.006723     -0.001138      0.001095
     -2.35145      1.34395      8.22637        -0.001202      0.002110     -0.007902
      3.00105      1.34395      8.28840         0.001169     -0.002000      0.000113
      8.17878      4.89082      1.87819        -0.010690     -0.003033     -0.002674
      2.82629      4.89082      1.81617        -0.012107      0.007920     -0.005032
     10.65800      6.27216      6.15182        -0.009371     -0.002777     -0.004748
      5.30550      6.27216      6.08980        -0.012293     -0.000019     -0.007742
      9.69552      5.33899      3.71034        -0.002044      0.006453      0.008029
      4.34302      5.33899      3.64832        -0.003042      0.017891      0.007608
      6.35650      0.58926      1.09592         0.011400      0.011473     -0.008148
      1.00400      0.58926      1.03389        -0.074328      0.023571     -0.018412
      7.68752      6.09368      5.69622        -0.001273     -0.002009      0.006376
      2.33502      6.09368      5.63420         0.002802      0.001518      0.000930
      7.69300      8.15550      1.07603        -0.141131      0.044543      0.069586
     13.04550      8.15550      1.13805         0.014278     -0.000627      0.002324
      6.69143      5.26382      3.59267         0.005077     -0.006362     -0.002328
      1.33893      5.26382      3.53065        -0.001485     -0.008956     -0.002254
      6.68595      8.98536      8.21286        -0.001004      0.009002     -0.005514
      1.33345      8.98536      8.15084         0.017632      0.006314     -0.003214
      9.36059      0.51409      1.21359        -0.030543      0.013761     -0.013321
      4.00809      0.51409      1.15156        -0.028569     -0.026268      0.021468
      9.35511      4.23563      5.83378        -0.000574      0.010085      0.002048
      4.00262      4.23563      5.77175        -0.000613      0.007469      0.002943
      6.57313      8.79070      2.19961         0.849530     -0.002721      0.003125
     11.94563      8.79070      2.26186        -0.039808     -0.002779     -0.001515
      9.45889      4.04097      2.60642        -0.008818      0.016728      0.001914
      4.10639      4.04097      2.54440        -0.008838     -0.023337      0.002367
      6.58766      5.45848      6.82003         0.004788      0.002356     -0.004175
      1.23516      5.45848      6.75801         0.004736      0.004144     -0.000078
     -1.25159      0.70875      7.10256        -0.008613     -0.001899      0.021355
      4.10091      0.70875      7.16459        -0.007595      0.008157     -0.017810
      6.76168      1.66238      4.91593        -0.000036      0.006592      0.002419
      1.40918      1.66238      4.85391         0.017959      0.005562      0.000173
     -1.42561      6.41210      9.00666        -0.009974     -0.003821     -0.012617
      3.92689      6.41210      9.06868        -0.010879      0.016282      0.005221
      9.28487      7.83708      4.51052        -0.014929      0.003089     -0.018700
      3.93237      7.83708      4.44849        -0.014766     -0.016759      0.015617
      6.76715      3.08735      0.29574         0.002516     -0.005940      0.002414
     12.11965      3.08735      0.35777         0.006729     -0.005836      0.002750
 -----------------------------------------------------------------------------------
    total drift:                               -0.000016     -0.000175      0.000333
```

## Frequencies at the wave vectors that the supercell holds, in THz

(0.500, 0.500, 0.500): 1.22 1.22 1.73 1.73 2.00 2.00 2.09 2.09 2.24 2.24 2.39 2.39 2.52 2.52 2.71 2.71 2.92 2.92 3.03 3.03 3.63 3.63 3.72 3.72 4.04 4.04 4.12 4.12 4.33 4.33 4.39 4.39 4.69 4.69 4.99 4.99 5.12 5.12 5.43 5.43 5.78 5.78 5.93 5.93 6.30 6.30 6.81 6.81 7.83 7.83 7.85 7.85 8.04 8.04 8.19 8.19 8.50 8.50 8.60 8.60 11.79 11.79 11.80 11.80 12.03 12.03 12.07 12.07 12.12 12.12 12.30 12.30 14.17 14.17 14.19 14.19 14.47 14.47 14.49 14.49 14.60 14.60 14.73 14.73 14.92 14.92 14.94 14.94 15.60 15.60 15.63 15.63 19.81 19.81 19.84 19.84 21.79 21.79 21.79 21.79 22.25 22.25 22.26 22.26 23.89 23.89 24.13 24.13
